# A search for the easiest hydrolysis for F2-1: TiSi3PbSe9

Its self-consistent runs, the preliminary ones and those for corrections included. Energies and band edges depend on the cutoff and k-points, and different programs and functionals share no zero
| Program | Functional | Cutoff (eV) | Cell | Å³/atom | k-points | Energy (eV) | Pressure (GPa) | Largest force (eV/Å) |
| --- | --- | --- | --- | --- | --- | --- | --- | --- |
| VASP | r2scan+rvv10 (spin) | 500 | Si4Se8 | 28.550 | 8 | −154.07810 |  | 0.0555 |
| VASP | r2scan+rvv10 | 600 | Si4Se8 | 26.765 | 6 | −154.13678 | 0.025 | 0.0063 |
| VASP | r2scan+rvv10 | 600 | Si4Se8 | 26.777 | 6 | −154.13682 | −0.002 | 0.0020 |
| VASP | r2scan+rvv10 | 600 | Si4Se8 | 26.777 | 24 | −154.15524 | 0.006 | 0.0140 |
| VASP | r2scan+rvv10 (spin) | 500 | Ti1Se2 | 23.178 | 12 | −47.06213 |  | 0.1038 |
| VASP | r2scan+rvv10 | 600 | Ti1Se2 | 22.081 | 24 | −47.12105 | −0.026 | 0.0028 |
| VASP | r2scan+rvv10 (spin) | 500 | Ti1Se2 | 22.081 | 50 | −47.12817 |  | 0.0395 |
| VASP | r2scan+rvv10 | 500 | Ti1Se2 | 22.081 | 50 | −47.12817 |  | 0.0394 |
| VASP | r2scan+rvv10 | 600 | Ti1Se2 | 22.081 | 202 | −47.13847 | 0.206 | 0.0522 |
| VASP | r2scan+rvv10 (spin) | 500 | Si4Pb8Se16 | 30.425 | 4 | −722.88004 |  | 0.0894 |
| VASP | r2scan+rvv10 | 600 | Si4Pb8Se16 | 28.580 | 4 | −723.08441 | 0.048 | 0.0083 |
| VASP | r2scan+rvv10 | 600 | Si4Pb8Se16 | 28.580 | 14 | −723.19399 | −0.008 | 0.0319 |
| VASP | r2scan+rvv10 (spin) | 500 | Si2Se4 | 31.674 | 8 | −76.92326 |  | 0.0597 |
| VASP | r2scan+rvv10 | 600 | Si2Se4 | 28.003 | 8 | −76.99636 | 0.027 | 0.0018 |
| VASP | r2scan+rvv10 | 600 | Si2Se4 | 28.027 | 8 | −76.99661 | 0.007 | 0.0023 |
| VASP | r2scan+rvv10 | 600 | Si2Se4 | 28.027 | 27 | −76.99295 | 0.039 | 0.0080 |
| VASP | r2scan+rvv10 | 600 | O1H2 | 650.000 | 1 | −15.06425 | −0.002 | 0.0013 |
| VASP | r2scan+rvv10 | 600 | O1H2 | 650.000 | 1 | −15.06427 | −0.002 | 0.0012 |
| VASP | r2scan+rvv10 | 600 | Se1H2 | 650.000 | 1 | −20.67330 | −0.001 | 0.0004 |
| VASP | r2scan+rvv10 (spin) | 500 | Si3O6 | 12.652 | 13 | −88.07432 |  | 0.0494 |
| VASP | r2scan+rvv10 | 600 | Si3O6 | 12.206 | 7 | −88.09408 | −0.076 | 0.0245 |
| VASP | r2scan+rvv10 | 600 | Si3O6 | 12.206 | 27 | −88.09413 | −0.070 | 0.0245 |
